# Molecular dynamics: survival, melting and thermal motion: Os5Pd3, polymorph S4

Os5Pd3 is treated as an alloy, with no charges.

Heating polymorph S4 at 20 K/ps and zero pressure in the learned potential (480 atoms, classical nuclei, and no surface, so a crystal superheats); ± is the standard error over runs, or half the step between readings if larger; sliding layers or chains would also count as lost order and as flow
run   mean order stays under 0.25 (K)  all atoms flow (K)  run ended (K)
1     3780                             3660                3819, the run's limit
2     2785                             3700                3819, the run's limit
3     3700                             3660                3819, the run's limit
mean  3422 ± 319                       3673 ± 20

A slab of the crystal beside its melt
no result: The crystal lost its order within picoseconds at 2670 K, where it was to be set beside its melt.

Fixed temperatures, 50 ps each; ± is from five blocks; the enthalpy is from the crystal at rest; order is 1 at rest, and falls to 0 in a liquid but also where whole layers slide or groups turn; moves are over the last 40 ps, after settling; relaxed is the last frame at 0 K against the start
T set (K)  found (K)  enthalpy (meV/atom)  V (Å³/atom)     mean order  elements' order  atoms beyond 2 Å, 6 Å (%)  relaxed (meV/atom)
300        299        77.9 ± 0.5           14.329 ± 0.001  0.99        0.98 to 0.99     0, 0                       0.0
975        966        256.5 ± 2.6          14.555 ± 0.006  0.96        0.93 to 0.97     0, 0                       0.0
1650       1631       442.7 ± 2.5          14.805 ± 0.006  0.91        0.87 to 0.94     0, 0                       0.0
2300       2309       644.3 ± 2.0          15.105 ± 0.006  0.59        0.38 to 0.72     12, 0                      -3.1
2975       2930       943.6 ± 4.5          15.995 ± 0.006  0.22        0.03 to 0.34     38, 36                     4.5

Straight lines through the runs set at 300, 975 and 1650 K, against the temperatures found
volume expansion (10⁻⁶/K)  25 ± 1
heat capacity (k/atom)     3.18 ± 0.04

Motion with no defects put in: the thermal factor B at 300 K, which is 8π² times an atom's variance along one direction, among those that kept to one site; and the moves from start to end of 40 ps at 2975 K; D is an upper limit where under two atoms went 6 Å
element  B (Å²)       atoms in B  atoms beyond 2 Å  beyond 6 Å  D (cm²/s)
Pd       0.37 ± 0.01  180         180 of 180        171         9.88e-5 ± 4.82e-6
Os       0.15 ± 0.01  300         2 of 300          0           not resolved

Wall time and hardware
Molecular dynamics (heating, beside the melt, fixed temperatures) in the learned potential, 480 atoms, 287415 configurations: 2201 s on one NVIDIA H100 shared with up to 1 other run

Further known sources of error: the dynamics' short sampling or drift.
